# Excerpts of the magnetic runs: CaCu5P4O16 (part 3 of 3)

These runs are our DFT code's, and start from VASP's structure. Unless another functional is named they are based on r²SCAN, with a Hubbard U where the polymorph has one.

The nominal charges in CaCu5P4O16 are Ca +2, Cu +2, P +5 and O -2.

Our DFT code, the lowest of the runs with spin–orbit coupling, polymorph S42. Fully relativistic potentials give this energy a zero of its own.
  R²SCAN+U gives a shell that isn't half full too little orbital moment, in an f shell by several times, so its orbital and total
  moments here are unreliable
Magnetization: |M| = 0.0000 μB,  M = (+0.0000, -0.0000, -0.0000) μB
E sigma→0 (E₀):  -188429.636561 eV
--- Hubbard shell moments (per corrected site; Tr N in electrons; μ in μ_B) ---
  shell 0 (Cu): Tr N=9.2306  μ_S=(+0.0068, +0.0829, -0.6962)  μ_L=(-0.0223, +0.0104, -0.0278)  μ=(-0.0154, +0.0933, -0.7240)
  shell 1 (Cu): Tr N=9.2445  μ_S=(+0.0072, +0.0813, -0.6836)  μ_L=(+0.0194, +0.0032, -0.0472)  μ=(+0.0266, +0.0845, -0.7308)
  shell 2 (Cu): Tr N=9.2306  μ_S=(-0.0068, -0.0829, +0.6961)  μ_L=(+0.0223, -0.0104, +0.0278)  μ=(+0.0154, -0.0933, +0.7240)
  shell 3 (Cu): Tr N=9.2445  μ_S=(-0.0072, -0.0813, +0.6835)  μ_L=(-0.0194, -0.0032, +0.0472)  μ=(-0.0266, -0.0844, +0.7308)
  shell 4 (Cu): Tr N=9.2342  μ_S=(-0.0078, -0.0828, +0.6916)  μ_L=(-0.0055, -0.0029, +0.0353)  μ=(-0.0133, -0.0857, +0.7269)
  (the other shells' lines are left out)



Our DFT code, high-frequency dielectric tensor by linear response in HSE06, polymorph S42, and the hybrid's share of exact exchange
  3.092    0.012    0.017
  0.012    3.182    0.008
  0.017    0.008    3.233
3 / trace = 3 / 9.507 = 0.316
Our DFT code warned that the k-mesh looks too coarse for this response.

On the structure relaxed in r2SCAN+EpsX+D4, polymorph S42 (104 atoms, P-1, 10.909 Å³ an atom). The gaps are between the points of a coarse k-mesh, and so are upper limits
method and order                E (eV)         gap (eV)  net moment (μB)  moments (μB)
r2SCAN+EpsX+D4, lowest order    -188417.98357  6.398     0.0              Cu |m| 0.84 to 0.85
r2SCAN+EpsX+D4, parallel spins  -188417.92004  6.09      20.0             Cu |m| 0.84 to 0.85
HSE06+D4, lowest order          -188207.09686  3.643     0.0              Cu |m| 0.78 to 0.80

The lowest order's own cell after that relaxation, and its moments over 0.3 μB, polymorph S42
a =   4.9737  -0.0002  -0.0014  (Å; length 4.974)
b =   0.3947  12.4193  -0.0241  (Å; length 12.426)
c =   0.8032   0.8165  18.3660  (Å; length 18.402)
element  fractional position   moment (μB)
Cu       0.5490 0.3324 0.4407  -0.84
Cu       0.9339 0.4253 0.6879  -0.84
Cu       0.4520 0.1680 0.5592  +0.84
Cu       0.0671 0.0751 0.3120  +0.84
Cu       0.0005 0.5002 0.4999  +0.84
Cu       0.3985 0.3288 0.9426  -0.85
Cu       0.9864 0.4331 0.1855  +0.84
Cu       0.6026 0.1716 0.0573  +0.85
Cu       0.0146 0.0672 0.8144  -0.84
Cu       0.0005 0.5002 0.9999  -0.84
Cu       0.5490 0.8324 0.4407  +0.84
Cu       0.9339 0.9253 0.6879  +0.84
Cu       0.4520 0.6680 0.5592  -0.84
Cu       0.0671 0.5751 0.3120  -0.84
Cu       0.0005 0.0002 0.4999  -0.84
Cu       0.3985 0.8288 0.9426  +0.85
Cu       0.9864 0.9332 0.1855  -0.84
Cu       0.6026 0.6716 0.0573  -0.85
Cu       0.0146 0.5672 0.8144  +0.84
Cu       0.0005 0.0002 0.9999  +0.84

Starting structure, polymorph S44, as r²SCAN+rVV10 relaxed it
atoms  volume (Å³ an atom)
52     11.152

Our DFT code, linear response in r²SCAN+U, polymorph S44, in a first state, with U in = Cu 4.0 eV, cell repeated 1×1×1
Crystal: 52 atoms, lattice volume = 579.890 Å³
Cu (atom 42 and its equivalents): n₀ = 9.2366, χ₀ = -0.0773 eV⁻¹, χ = -0.0636 eV⁻¹, U = 2.792 eV
Cu (atom 43 and its equivalents): n₀ = 9.2039, χ₀ = -0.0713 eV⁻¹, χ = -0.0606 eV⁻¹, U = 2.473 eV
Cu (atom 44 and its equivalents): n₀ = 9.2046, χ₀ = -0.0691 eV⁻¹, χ = -0.0593 eV⁻¹, U = 2.402 eV
Cu (atom 45 and its equivalents): n₀ = 9.2366, χ₀ = -0.0773 eV⁻¹, χ = -0.0636 eV⁻¹, U = 2.792 eV
Cu (atom 46 and its equivalents): n₀ = 9.2046, χ₀ = -0.0691 eV⁻¹, χ = -0.0593 eV⁻¹, U = 2.402 eV
Cu (atom 47 and its equivalents): n₀ = 9.2039, χ₀ = -0.0713 eV⁻¹, χ = -0.0606 eV⁻¹, U = 2.473 eV
Cu (atom 48 and its equivalents): n₀ = 9.1933, χ₀ = -0.0644 eV⁻¹, χ = -0.0565 eV⁻¹, U = 2.172 eV
Cu (atom 49 and its equivalents): n₀ = 9.2270, χ₀ = -0.0758 eV⁻¹, χ = -0.0630 eV⁻¹, U = 2.693 eV
(the other sites' lines are left out, though they count in each element's mean)

Our DFT code, linear response in r²SCAN+U, polymorph S44, in the lowest state of the search below, with U in = Cu 2.51 eV, cell repeated 1×1×1
Crystal: 52 atoms, lattice volume = 579.890 Å³
Cu (atom 42 and its equivalents): n₀ = 9.2520, χ₀ = -0.0847 eV⁻¹, χ = -0.0677 eV⁻¹, U = 2.954 eV
Cu (atom 43 and its equivalents): n₀ = 9.2233, χ₀ = -0.0798 eV⁻¹, χ = -0.0658 eV⁻¹, U = 2.655 eV
Cu (atom 44 and its equivalents): n₀ = 9.2244, χ₀ = -0.0775 eV⁻¹, χ = -0.0645 eV⁻¹, U = 2.594 eV
Cu (atom 48 and its equivalents): n₀ = 9.2130, χ₀ = -0.0723 eV⁻¹, χ = -0.0618 eV⁻¹, U = 2.359 eV
Cu (atom 49 and its equivalents): n₀ = 9.2439, χ₀ = -0.0830 eV⁻¹, χ = -0.0672 eV⁻¹, U = 2.838 eV

U by element, polymorph S44. The U used comes from the state before the last search, as the mean over that element's sites, and the last column is how far it moves when recalculated in that search's lowest state
element  U used (eV)  from             change (eV)
Cu       2.51         linear response  0.17

Occupation-matrix control in r²SCAN+U, polymorph S44, Cu with 9 electrons: 5 of 5 starts converged, and the lowest 5 end within 1 meV an ion of each other
above lowest (eV an ion)  gap (eV)  moments (μB)
0.0000                    1.63      O |m| 0.02 to 0.10 Cu |m| 0.73 to 0.76

Our DFT code, U-ramping in r²SCAN+U, polymorph S44 (some columns)
ramp step   1: up U = 0.0000 eV  F+E_penalty+E_count = -94238.99392060 eV  (n_scf = 25, accepted)
ramp step   2: up U = 0.2500 eV  F+E_penalty+E_count = -94238.63959340 eV  (n_scf = 12, accepted)
ramp step   3: up U = 0.5000 eV  F+E_penalty+E_count = -94238.28882046 eV  (n_scf = 12, accepted)
ramp step   4: up U = 1.0000 eV  F+E_penalty+E_count = -94237.59737678 eV  (n_scf = 13, accepted)
ramp step   5: up U = 1.5000 eV  F+E_penalty+E_count = -94236.91876439 eV  (n_scf = 14, accepted)
ramp step   6: up U = 2.2500 eV  F+E_penalty+E_count = -94235.92393084 eV  (n_scf = 15, accepted)
ramp step   7: up U = 2.5100 eV  F+E_penalty+E_count = -94235.58540617 eV  (n_scf = 13, accepted)

The routes to the ground state at that U, polymorph S44. Each is named for its start, which the run is free to leave. The fillings tried have the nominal charge's count of electrons, or one within an electron of it. Where none of them beat the state that the search began with, an element's lowest filling is that state's
route                          E (eV)        gap (eV)  moments (μB)
lowest of all                  -94235.63586  1.912     Cu |m| 0.72 to 0.75
each element's lowest filling  -94235.58539  1.633     O |m| 0.02 to 0.10 Cu |m| 0.73 to 0.76
Our code's search              -94235.63586  1.912     Cu |m| 0.72 to 0.75
U-ramping                      -94235.58541  1.629     O |m| 0.02 to 0.10 Cu |m| 0.73 to 0.76

The state that goes on, after relaxation of the cell and atoms in r²SCAN+U+D4, polymorph S44
state      atoms  volume (Å³ an atom)  space group  E (eV)        gap (eV)  moments (μB)
filling 1  52     11.221               P-1          -94240.61841  1.628     O |m| 0.02 to 0.10 Cu |m| 0.73 to 0.76

The primitive cell to which the supercells and wavevectors below refer, and its spins, polymorph S44
a =   5.3469  -0.0021  -0.0062  (Å; length 5.347)
b =   1.5971   7.1642  -0.0050  (Å; length 7.340)
c =   0.1409   3.2885  15.2295  (Å; length 15.581)
element  fractional position   moment (μB)
Cu       0.2410 0.7663 0.6232  +0.73
Cu       0.2484 0.5339 0.3894  +0.76
Cu       0.2990 0.9414 0.3737  +0.76
Cu       0.7597 0.2342 0.3767  +0.73
Cu       0.7018 0.0590 0.6261  +0.76
Cu       0.7517 0.4667 0.6102  +0.76
Cu       0.1971 0.5459 0.8750  +0.76
Cu       0.3218 0.9040 0.9002  +0.73
Cu       0.6787 0.0972 0.0994  +0.73
Cu       0.8034 0.4552 0.1247  +0.76

Collinear spin orders in r²SCAN+U, polymorph S44: the lowest 14 of 38, each against parallel spins in its own supercell (rows of the matrix on the primitive cell)
supercell    spins                 above parallel (meV a primitive cell)  gap (eV)
100/020/001  uudduddududduuduudud  -83.060                                1.94
100/010/001  ududduudud            -72.990                                1.95
100/020/001  uudduddduudduuduudud  -72.087                                1.90
100/010/001  uduuudduud            -69.970                                1.93
100/020/001  uudduddduudduuduuduu  -67.407                                1.90
100/010/001  uuddduuddu            -66.124                                1.93
100/020/001  uudduddduudduuduuudd  -57.423                                1.87
101/010/002  uuddudduuudduududduu  -54.066                                1.89
100/010/001  ududdududu            -52.845                                1.93
100/010/001  ududduuudd            -52.035                                1.85
100/010/001  uduuuduudu            -51.416                                1.90
100/010/001  uudduddudu            -50.938                                1.90
101/010/002  duddduduududuuududdu  -49.592                                1.95
100/010/001  uddudduudu            -49.316                                1.77

The order that is called the lowest from here on, polymorph S44
uudduddududduuduudud in 100/020/001

Heisenberg fit, E = −Σ J s·s′ over pairs of unit spins within 7.0 Å, polymorph S44: 38 orders, rms energy 49.293 meV, rms miss of an order that is left out 9.792 meV
pair   distance (Å)  pairs a cell  J (meV)         error (meV)
Cu–Cu  2.95–3.15     6             -2.188          0.422
Cu–Cu  3.21–3.21     2             -2.416          0.757
Cu–Cu  3.61–3.80     4             -0.180          0.482
Cu–Cu  3.86–3.95     4             0.008           0.451
Cu–Cu  4.27–4.41     8             -0.748          0.358
Cu–Cu  4.55–4.75     7             -0.147          0.378
Cu–Cu  4.75–4.93     9             -0.079          0.359
Cu–Cu  4.97–5.14     7             0.642           0.316
Cu–Cu  5.20–5.35     18            0.085           0.156
Cu–Cu  5.46–5.46     2             not determined
Cu–Cu  5.72–5.89     7             -0.355          0.292
Cu–Cu  5.99–6.19     13            -0.993          0.210
Cu–Cu  6.21–6.35     9             not determined
Cu–Cu  6.45–6.59     6             not determined
Cu–Cu  6.66–6.82     11            not determined
Cu–Cu  6.88–6.89     3             not determined

Our DFT code, HSE06, polymorph S44, the lowest order, run in supercell 100/020/001
Crystal: 104 atoms, lattice volume = 1166.985 Å³
Magnetization: 0.0000 μB (442.0000 up, 442.0000 down)
Absolute magnetization: 20.0730 μB (∫|ρ↑−ρ↓|, with the PAW one-centre terms)
E sigma→0 (E₀):  -188186.007191 eV

Our DFT code, HSE06, polymorph S44, a rival (ududduudud in 100/010/001), run in supercell 100/020/001
Crystal: 104 atoms, lattice volume = 1166.985 Å³
Magnetization: 0.0000 μB (442.0000 up, 442.0000 down)
Absolute magnetization: 20.2569 μB (∫|ρ↑−ρ↓|, with the PAW one-centre terms)
E sigma→0 (E₀):  -188185.999851 eV

That rival above the lowest order, polymorph S44. It is the closest among the orders that fit one supercell with the lowest, kept their moments before the hybrid and differ from it in the fitted pairs' alignments. The hybrid's difference is rounded to a hundredth of a meV
functional  meV a primitive cell
r²SCAN+U    10.070
HSE06       3.670

Classical Monte Carlo on the fitted couplings, without anisotropy, polymorph S44. Those that aren't determined keep the damped fit's own values. The order parameter m is the root of the spins' share in their strongest wavevector, and the other columns are the largest cell's. χ is from the net moment's mean square with nothing subtracted, so in a cell with a net moment it grows with the cell
T (K)  m, 480 spins  m, 960 spins  m, 3840 spins  C (k_B a spin)  χ (μB/T a spin)  net moment / saturation  wavevector
3.97   0.824         0.801         0.674          1.17            0.00184          0.004                    0 0.5 0
5      0.801         0.781         0.695          1.28            0.002            0.004                    0 0.5 0
6.51   0.758         0.745         0.721          1.08            0.00188          0.005                    0 0.5 0
8.64   0.692         0.673         0.649          1.25            0.00218          0.006                    0 0.5 0
10.7   0.604         0.594         0.559          1.50            0.00201          0.006                    0 0.5 0
14.2   0.341         0.294         0.169          1.37            0.0021           0.007                    0 0.5 0
18.8   0.265         0.197         0.107          0.71            0.00197          0.008                    0.083 0.625 0
23.3   0.252         0.184         0.098          0.49            0.00199          0.009                    0.083 0.75 0.75
30.9   0.245         0.179         0.094          0.26            0.00164          0.009                    0.25 0 0.25

Peaks in that Monte Carlo, polymorph S44
spins  peak of m's variance (K)  maximum of smoothed C (K)  its height (k_B a spin)
480    13.23                     13.2                       1.56
960    13.38                     13.2                       1.71
3840   13.17                     13.2                       1.70
peak of m's variance for 8 sets of couplings drawn from the fit's errors, each cooled through half as many temperatures, 480 spins (K): 16.87, 15.13, 8.84, 11.56, 11.15, 10.87, 9.93, 16.88
their standard deviation (K): 3.17
m at the lowest temperature (1.03 K), from the smallest cell to the largest: 0.862, 0.754, 0.714
the largest cell's strongest wavevector at the 39 temperatures below the peak: 0 0.5 0 at 27; 0.25 0 0.25 at 12
its highest m there: 0.729
changes of that wavevector where m > 0.7: 1.37–5.27 K, [0.25, 0.0, 0.25] to [0.0, 0.5, 0.0]

The lowest order after its own relaxation in r²SCAN+U+D4, polymorph S44. A supercell has its own k-mesh, so this energy doesn't compare with the primitive cell's
state         atoms  volume (Å³ an atom)  space group  E (eV)         gap (eV)  moments (μB)
lowest order  104    11.229               P-1          -188481.41488  1.932     Cu |m| 0.72 to 0.75



Our DFT code, the lowest of the runs with spin–orbit coupling, polymorph S44. Fully relativistic potentials give this energy a zero of its own.
  R²SCAN+U gives a shell that isn't half full too little orbital moment, in an f shell by several times, so its orbital and total
  moments here are unreliable
Magnetization: |M| = 0.0000 μB,  M = (+0.0000, -0.0000, +0.0000) μB
E sigma→0 (E₀):  -188429.604693 eV
--- Hubbard shell moments (per corrected site; Tr N in electrons; μ in μ_B) ---
  shell 0 (Cu): Tr N=9.2524  μ_S=(+0.3624, +0.4333, -0.3598)  μ_L=(+0.0196, +0.0087, -0.0289)  μ=(+0.3819, +0.4420, -0.3887)
  shell 1 (Cu): Tr N=9.2315  μ_S=(+0.3808, +0.4551, -0.3776)  μ_L=(+0.0402, +0.0313, -0.0257)  μ=(+0.4210, +0.4864, -0.4034)
  shell 2 (Cu): Tr N=9.2292  μ_S=(-0.3832, -0.4580, +0.3800)  μ_L=(-0.0411, -0.0342, +0.0316)  μ=(-0.4243, -0.4923, +0.4115)
  shell 3 (Cu): Tr N=9.2524  μ_S=(-0.3624, -0.4333, +0.3598)  μ_L=(-0.0196, -0.0087, +0.0289)  μ=(-0.3819, -0.4420, +0.3887)
  shell 4 (Cu): Tr N=9.2292  μ_S=(+0.3832, +0.4580, -0.3800)  μ_L=(+0.0411, +0.0343, -0.0316)  μ=(+0.4243, +0.4923, -0.4116)
  (the other shells' lines are left out)



Our DFT code, high-frequency dielectric tensor by linear response in HSE06, polymorph S44, and the hybrid's share of exact exchange
  3.149   -0.013   -0.071
 -0.013    3.218   -0.026
 -0.071   -0.026    3.108
3 / trace = 3 / 9.475 = 0.317

On the structure relaxed in r2SCAN+EpsX+D4, polymorph S44 (104 atoms, P-1, 11.007 Å³ an atom). The gaps are between the points of a coarse k-mesh, and so are upper limits
method and order                E (eV)         gap (eV)  net moment (μB)  moments (μB)
r2SCAN+EpsX+D4, lowest order    -188417.59451  6.46      0.0              Cu |m| 0.82 to 0.84
r2SCAN+EpsX+D4, parallel spins  -188417.58921  6.23      20.0             Cu |m| 0.82 to 0.84
HSE06+D4, lowest order          -188207.25445  3.668     0.0              Cu |m| 0.77 to 0.79

The lowest order's own cell after that relaxation, and its moments over 0.3 μB, polymorph S44
a =   5.3067  -0.0085  -0.0080  (Å; length 5.307)
b =  -2.1538  14.2574  -0.0019  (Å; length 14.419)
c =   0.1304   3.2722  15.1322  (Å; length 15.483)
element  fractional position   moment (μB)
Cu       0.6239 0.3829 0.6229  +0.82
Cu       0.5108 0.2669 0.3886  +0.84
Cu       0.7720 0.4706 0.3744  -0.84
Cu       0.8772 0.1175 0.3770  -0.82
Cu       0.7291 0.0297 0.6254  +0.84
Cu       0.9902 0.2335 0.6111  -0.84
Cu       0.4704 0.2725 0.8757  -0.84
Cu       0.7740 0.4530 0.8994  +0.82
Cu       0.7271 0.0474 0.1004  -0.82
Cu       0.0307 0.2278 0.1242  +0.84
Cu       0.1239 0.8829 0.6229  -0.82
Cu       0.0108 0.7669 0.3886  -0.84
Cu       0.2720 0.9706 0.3744  +0.84
Cu       0.3772 0.6175 0.3770  +0.82
Cu       0.2291 0.5297 0.6254  -0.84
Cu       0.4902 0.7335 0.6111  +0.84
Cu       0.9705 0.7725 0.8757  +0.84
Cu       0.2740 0.9530 0.8994  -0.82
Cu       0.2271 0.5474 0.1004  +0.82
Cu       0.5306 0.7278 0.1242  -0.84

Starting structure, polymorph S47, as r²SCAN+rVV10 relaxed it
atoms  volume (Å³ an atom)
26     11.053

Our DFT code, linear response in r²SCAN+U, polymorph S47, in a first state, with U in = Cu 4.0 eV, cell repeated 2×1×1
Crystal: 52 atoms, lattice volume = 574.756 Å³
Cu (atom 21 and its equivalents): n₀ = 9.2136, χ₀ = -0.0729 eV⁻¹, χ = -0.0614 eV⁻¹, U = 2.563 eV
Cu (atom 22 and its equivalents): n₀ = 9.2121, χ₀ = -0.0686 eV⁻¹, χ = -0.0585 eV⁻¹, U = 2.525 eV
Cu (atom 23 and its equivalents): n₀ = 9.2063, χ₀ = -0.0703 eV⁻¹, χ = -0.0599 eV⁻¹, U = 2.456 eV
Cu (atom 24 and its equivalents): n₀ = 9.1818, χ₀ = -0.0637 eV⁻¹, χ = -0.0560 eV⁻¹, U = 2.173 eV
Cu (atom 25 and its equivalents): n₀ = 9.2066, χ₀ = -0.0717 eV⁻¹, χ = -0.0604 eV⁻¹, U = 2.601 eV

Our DFT code, linear response in r²SCAN+U, polymorph S47, in the lowest state of the search below, with U in = Cu 2.46 eV, cell repeated 2×1×1
Crystal: 52 atoms, lattice volume = 574.756 Å³
Cu (atom 21 and its equivalents): n₀ = 9.2338, χ₀ = -0.0820 eV⁻¹, χ = -0.0669 eV⁻¹, U = 2.746 eV
Cu (atom 22 and its equivalents): n₀ = 9.2309, χ₀ = -0.0765 eV⁻¹, χ = -0.0634 eV⁻¹, U = 2.698 eV
Cu (atom 23 and its equivalents): n₀ = 9.2255, χ₀ = -0.0789 eV⁻¹, χ = -0.0653 eV⁻¹, U = 2.641 eV
Cu (atom 24 and its equivalents): n₀ = 9.2037, χ₀ = -0.0730 eV⁻¹, χ = -0.0622 eV⁻¹, U = 2.376 eV
Cu (atom 25 and its equivalents): n₀ = 9.2265, χ₀ = -0.0814 eV⁻¹, χ = -0.0661 eV⁻¹, U = 2.826 eV

U by element, polymorph S47. The U used comes from the state before the last search, as the mean over that element's sites, and the last column is how far it moves when recalculated in that search's lowest state
element  U used (eV)  from             change (eV)
Cu       2.46         linear response  0.2

Occupation-matrix control in r²SCAN+U, polymorph S47, Cu with 9 electrons: 5 of 5 starts converged, and the lowest 5 end within 1 meV an ion of each other
above lowest (eV an ion)  gap (eV)  moments (μB)
0.0000                    1.57      O |m| 0.01 to 0.11 Cu |m| 0.75 to 0.78

Our DFT code, U-ramping in r²SCAN+U, polymorph S47 (some columns)
ramp step   1: up U = 0.0000 eV  F+E_penalty+E_count = -47119.37264311 eV  (n_scf = 26, accepted)
ramp step   2: up U = 0.2500 eV  F+E_penalty+E_count = -47119.19898640 eV  (n_scf = 12, accepted)
ramp step   3: up U = 0.5000 eV  F+E_penalty+E_count = -47119.02736096 eV  (n_scf = 12, accepted)
ramp step   4: up U = 1.0000 eV  F+E_penalty+E_count = -47118.68973283 eV  (n_scf = 13, accepted)
ramp step   5: up U = 1.5000 eV  F+E_penalty+E_count = -47118.35908120 eV  (n_scf = 14, accepted)
ramp step   6: up U = 2.2500 eV  F+E_penalty+E_count = -47117.87539259 eV  (n_scf = 15, accepted)
ramp step   7: up U = 2.4600 eV  F+E_penalty+E_count = -47117.74252638 eV  (n_scf = 12, accepted)

The routes to the ground state at that U, polymorph S47. Each is named for its start, which the run is free to leave. The fillings tried have the nominal charge's count of electrons, or one within an electron of it. Where none of them beat the state that the search began with, an element's lowest filling is that state's
route                          E (eV)        gap (eV)  moments (μB)
lowest of all                  -47117.74253  1.57      O |m| 0.01 to 0.11 Cu +0.75,+0.75,+0.75,+0.77,+0.75
each element's lowest filling  -47117.74252  1.573     O |m| 0.01 to 0.11 Cu +0.75,+0.75,+0.75,+0.78,+0.76
Our code's search              -47117.74253  1.569     O |m| 0.01 to 0.11 Cu +0.75,+0.75,+0.75,+0.77,+0.75
U-ramping                      -47117.74253  1.57      O |m| 0.01 to 0.11 Cu +0.75,+0.75,+0.75,+0.77,+0.75

The state that goes on, after relaxation of the cell and atoms in r²SCAN+U+D4, polymorph S47
state      atoms  volume (Å³ an atom)  space group  E (eV)        gap (eV)  moments (μB)
filling 1  26     11.097               P1           -47120.22898  1.562     O |m| 0.01 to 0.11 Cu +0.75,+0.75,+0.75,+0.77,+0.76

The primitive cell to which the supercells and wavevectors below refer, and its spins, polymorph S47
a =   4.9788   0.0053  -0.0041  (Å; length 4.979)
b =  -0.0253   6.2582   0.0046  (Å; length 6.258)
c =  -0.3765  -0.4833   9.2600  (Å; length 9.280)
element  fractional position   moment (μB)
Cu       0.4996 0.6442 0.8726  +0.75
Cu       0.9895 0.1640 0.6166  +0.75
Cu       0.5164 0.3658 0.1274  +0.75
Cu       0.1254 0.8408 0.3849  +0.77
Cu       0.5134 0.4887 0.5043  +0.76

Collinear spin orders in r²SCAN+U, polymorph S47: the lowest 14 of 50, each against parallel spins in its own supercell (rows of the matrix on the primitive cell)
supercell    spins       above parallel (meV a primitive cell)  gap (eV)
100/011/002  uuuudddddu  -52.354                                1.93
100/020/001  uuuudddddu  -50.019                                1.86
100/011/002  uuuddddduu  -45.748                                1.87
100/020/001  uddduduuud  -45.603                                1.81
110/020/001  udduuduudd  -43.267                                1.85
100/020/001  uuuddddduu  -42.421                                1.81
100/020/001  uududddudu  -42.086                                1.83
110/020/001  uuuudddddu  -41.584                                1.84
110/020/001  uududddudu  -39.673                                1.84
100/020/001  udduuduudd  -39.434                                1.76
100/011/002  ududdduduu  -38.692                                1.86
100/020/001  uduudduddu  -37.350                                1.82
110/020/001  uuddddduuu  -37.012                                1.83
100/011/002  udduuduudd  -35.145                                1.76

The order that is called the lowest from here on, polymorph S47
uuuudddddu in 100/011/002





Classical Monte Carlo on the fitted couplings, without anisotropy, polymorph S47. Those that aren't determined keep the damped fit's own values. The order parameter m is the root of the spins' share in their strongest wavevector, and the other columns are the largest cell's. χ is from the net moment's mean square with nothing subtracted, so in a cell with a net moment it grows with the cell
T (K)  m, 480 spins  m, 960 spins  m, 3600 spins  C (k_B a spin)  χ (μB/T a spin)  net moment / saturation  wavevector
9.1    0.846         0.850         0.838          1.00            0.00131          0.005                    0 0.5 0.5
11.2   0.803         0.812         0.798          1.06            0.00148          0.005                    0 0.5 0.5
14.9   0.736         0.735         0.732          1.14            0.00139          0.006                    0 0.5 0.5
19.8   0.643         0.655         0.634          1.32            0.00151          0.007                    0 0.5 0.5
24.5   0.536         0.541         0.516          1.56            0.00167          0.009                    0 0.5 0.5
32.5   0.310         0.256         0.177          1.28            0.00173          0.010                    0 0.5 0.5
43.1   0.235         0.174         0.097          0.45            0.00153          0.011                    0.083 0.5 0.667
53.4   0.214         0.155         0.086          0.32            0.00133          0.012                    0.083 0.5 0.667
70.8   0.199         0.144         0.080          0.14            0.00123          0.013                    0 0.5 0.333

Peaks in that Monte Carlo, polymorph S47
spins  peak of m's variance (K)  maximum of smoothed C (K)  its height (k_B a spin)
480    27.69                     22.8                       1.33
960    28.63                     28.2                       1.52
3600   29.15                     30.3                       1.55
peak of m's variance for 8 sets of couplings drawn from the fit's errors, each cooled through half as many temperatures, 480 spins (K): 21.97, 32.05, 11.4, 26.0, 5.0, 10.75, 29.56, 23.54
their standard deviation (K): 9.81
m at the lowest temperature (1.79 K), from the smallest cell to the largest: 0.970, 0.966, 0.813
the largest cell's strongest wavevector at the 44 temperatures below the peak: 0 0.5 0.5 at 43; 0.083 0.5 0.667 at 1
its highest m there: 0.927
changes of that wavevector where m > 0.7: 1.79–1.92 K, [0.083, 0.5, 0.667] to [0.0, 0.5, 0.5]

The lowest order after its own relaxation in r²SCAN+U+D4, polymorph S47. A supercell has its own k-mesh, so this energy doesn't compare with the primitive cell's
state         atoms  volume (Å³ an atom)  space group  E (eV)        gap (eV)  moments (μB)
lowest order  52     11.104               P1           -94240.56933  1.987     Cu |m| 0.73 to 0.77



Our DFT code, the lowest of the runs with spin–orbit coupling, polymorph S47. Fully relativistic potentials give this energy a zero of its own.
  R²SCAN+U gives a shell that isn't half full too little orbital moment, in an f shell by several times, so its orbital and total
  moments here are unreliable
Magnetization: |M| = 0.0000 μB,  M = (+0.0000, +0.0000, +0.0000) μB
E sigma→0 (E₀):  -94214.743768 eV
--- Hubbard shell moments (per corrected site; Tr N in electrons; μ in μ_B) ---
  shell 0 (Cu): Tr N=9.2391  μ_S=(+0.0312, +0.0611, +0.6920)  μ_L=(-0.0073, +0.0040, +0.0451)  μ=(+0.0239, +0.0651, +0.7371)
  shell 1 (Cu): Tr N=9.2342  μ_S=(+0.0318, +0.0616, +0.6974)  μ_L=(+0.0249, +0.0076, +0.0297)  μ=(+0.0568, +0.0692, +0.7271)
  shell 2 (Cu): Tr N=9.2351  μ_S=(+0.0313, +0.0612, +0.6926)  μ_L=(-0.0083, +0.0032, +0.0472)  μ=(+0.0230, +0.0644, +0.7398)
  shell 3 (Cu): Tr N=9.2094  μ_S=(+0.0328, +0.0641, +0.7271)  μ_L=(+0.0088, -0.0017, +0.0771)  μ=(+0.0416, +0.0624, +0.8043)
  shell 4 (Cu): Tr N=9.2311  μ_S=(-0.0307, -0.0618, -0.6947)  μ_L=(-0.0000, +0.0004, -0.0325)  μ=(-0.0308, -0.0614, -0.7272)
  (the other shells' lines are left out)



Our DFT code, high-frequency dielectric tensor by linear response in HSE06, polymorph S47, and the hybrid's share of exact exchange
  3.074   -0.035   -0.025
 -0.035    3.177   -0.008
 -0.025   -0.008    3.243
3 / trace = 3 / 9.494 = 0.316
Our DFT code warned that the k-mesh looks too coarse for this response.

On the structure relaxed in r2SCAN+EpsX+D4, polymorph S47 (52 atoms, P1, 10.894 Å³ an atom). The gaps are between the points of a coarse k-mesh, and so are upper limits
method and order                E (eV)        gap (eV)  net moment (μB)  moments (μB)
r2SCAN+EpsX+D4, lowest order    -94208.97801  6.581     0.0              Cu |m| 0.84 to 0.86
r2SCAN+EpsX+D4, parallel spins  -94208.95025  6.236     10.0             Cu |m| 0.84 to 0.86
HSE06+D4, lowest order          -94103.52465  3.821     0.0              Cu |m| 0.78 to 0.81

The lowest order's own cell after that relaxation, and its moments over 0.3 μB, polymorph S47
a =   4.9335   0.0022  -0.0050  (Å; length 4.933)
b =  -0.4035   5.7536   9.2254  (Å; length 10.880)
c =  -0.3454  -6.7039   9.2086  (Å; length 11.396)
element  fractional position   moment (μB)
Cu       0.4994 0.7586 0.1137  +0.84
Cu       0.9900 0.3905 0.2258  +0.84
Cu       0.5124 0.2462 0.8815  +0.84
Cu       0.1221 0.6129 0.7717  +0.86
Cu       0.5128 0.4967 0.0070  -0.84
Cu       0.4994 0.2586 0.6137  -0.84
Cu       0.9900 0.8905 0.7258  -0.84
Cu       0.5124 0.7462 0.3815  -0.84
Cu       0.1221 0.1129 0.2717  -0.86
Cu       0.5128 0.9967 0.5071  +0.84
